# Excerpts of the DFT runs: Co3Mo5F26

Calculated with VASP (r²SCAN+rVV10).

The nominal charges in Co3Mo5F26 are Co +2, Mo +4 and F -1.

VASP, the last line of OSZICAR for every state that had DFT:
polymorph S45, state S45, 34 atoms: 1 F= -.33495415E+03 E0= -.33495415E+03  d E =-.904534E-21  mag=    19.0000
    E0 / atoms = -334.95415 / 34 = -9.85159 eV
polymorph S73, state S73, 34 atoms: 1 F= -.33489103E+03 E0= -.33489103E+03  d E =-.145646E-21  mag=    19.0000
    E0 / atoms = -334.89103 / 34 = -9.84974 eV
polymorph F1, state F1-1, 34 atoms: 1 F= -.33487420E+03 E0= -.33487413E+03  d E =-.130316E-03  mag=    19.0000
    E0 / atoms = -334.87413 / 34 = -9.84924 eV
polymorph F2, state F2-1, 34 atoms: 1 F= -.33485984E+03 E0= -.33485984E+03  d E =-.169675E-24  mag=    18.9994
    E0 / atoms = -334.85984 / 34 = -9.84882 eV
polymorph S52, state S52, 34 atoms: 1 F= -.33485339E+03 E0= -.33485339E+03  d E =-.532522E-09  mag=    19.0000
    E0 / atoms = -334.85339 / 34 = -9.84863 eV
polymorph S38, state S38, 34 atoms: 1 F= -.33483278E+03 E0= -.33483278E+03  d E =-.244248E-10  mag=    19.0000
    E0 / atoms = -334.83278 / 34 = -9.84802 eV
polymorph F3, state F3-1, 34 atoms: 1 F= -.33479369E+03 E0= -.33479369E+03  d E =-.326908E-20  mag=    18.9998
    E0 / atoms = -334.79369 / 34 = -9.84687 eV
polymorph F1, state F1-2, 34 atoms: 1 F= -.33478298E+03 E0= -.33476102E+03  d E =-.439386E-01  mag=    19.0000
    E0 / atoms = -334.76102 / 34 = -9.84591 eV
polymorph F3, state F3-2, 34 atoms: 1 F= -.33471448E+03 E0= -.33471448E+03  d E =-.868272E-16  mag=    18.9992
    E0 / atoms = -334.71448 / 34 = -9.84454 eV
polymorph S323, state S323, 34 atoms: 1 F= -.33456375E+03 E0= -.33456375E+03  d E =-.919274E-06  mag=    19.0000
    E0 / atoms = -334.56375 / 34 = -9.84011 eV
polymorph S197, state S197, 34 atoms: 1 F= -.33447607E+03 E0= -.33447607E+03  d E =-.321807E-12  mag=    19.0000
    E0 / atoms = -334.47607 / 34 = -9.83753 eV
polymorph S224, state S224, 34 atoms: 1 F= -.33444804E+03 E0= -.33444804E+03  d E =-.153281E-27  mag=    19.0000
    E0 / atoms = -334.44804 / 34 = -9.83671 eV
polymorph F2, state F2-2, 34 atoms: 1 F= -.33437302E+03 E0= -.33435898E+03  d E =-.280732E-01  mag=    19.0001
    E0 / atoms = -334.35898 / 34 = -9.83409 eV
polymorph S607, state S607, 34 atoms: 1 F= -.33422275E+03 E0= -.33422275E+03  d E =-.143997E-31  mag=    19.0000
    E0 / atoms = -334.22275 / 34 = -9.83008 eV
polymorph F1, state F1-SQS, 34 atoms: 1 F= -.33422623E+03 E0= -.33421127E+03  d E =-.299088E-01  mag=    19.2718
    E0 / atoms = -334.21127 / 34 = -9.82974 eV
polymorph S587, state S587, 34 atoms: 1 F= -.33414150E+03 E0= -.33414150E+03  d E =-.575538E-29  mag=    19.0001
    E0 / atoms = -334.14150 / 34 = -9.82769 eV
polymorph S546, state S546, 34 atoms: 1 F= -.33408709E+03 E0= -.33408709E+03  d E =-.261954E-23  mag=    19.0000
    E0 / atoms = -334.08709 / 34 = -9.82609 eV
polymorph S772, state S772, 34 atoms: 1 F= -.33379552E+03 E0= -.33379552E+03  d E =-.203281E-23  mag=    18.9996
    E0 / atoms = -333.79552 / 34 = -9.81752 eV
The same for the competing phases that are in no reaction up to 1200 K:
CoF2 (a lone molecule), 3 atoms: 1 F= -.23150278E+02 E0= -.23150278E+02  d E =-.118190E-15  mag=     3.0000
    E0 / atoms = -23.15028 / 3 = -7.71676 eV
F4Mo (a lone molecule), 5 atoms: 1 F= -.49106071E+02 E0= -.49106071E+02  d E =-.561280E-48  mag=     2.0000
    E0 / atoms = -49.10607 / 5 = -9.82121 eV

VASP's OSZICAR for state F1-1:
       N       E                     dE             d eps       ncg     rms          rms(c)
DAV:   1    -0.334874194860E+03   -0.33487E+03   -0.19069E-04 14220   0.102E-01    0.873E-03
DAV:   2    -0.334874195799E+03   -0.93842E-06   -0.70659E-06  9230   0.321E-02    0.752E-03
DAV:   3    -0.334874197077E+03   -0.12780E-05   -0.33208E-06  8000   0.293E-02    0.537E-03
DAV:   4    -0.334874197425E+03   -0.34821E-06   -0.17259E-06  7730   0.210E-02    0.530E-03
DAV:   5    -0.334874198046E+03   -0.62140E-06   -0.13770E-06  7680   0.207E-02
   1 F= -.33487420E+03 E0= -.33487413E+03  d E =-.130316E-03  mag=    19.0000

VASP's OUTCAR for state F1-1, positions and forces, with the atoms in the order F F F F F F F F F F F F F F F F F F F F F F F F F F Co Co Co Mo Mo Mo Mo Mo:
 POSITION                                       TOTAL-FORCE (eV/Angst)
 -----------------------------------------------------------------------------------
      1.13975      2.07335     10.30595         0.002325     -0.001790     -0.005517
      0.67762     -0.68990      9.43843         0.001741      0.003263     -0.005184
      0.54861      1.08981      2.19501        -0.001885      0.000852      0.002995
      1.10853      5.69758      1.27660         0.001925      0.000360      0.001946
      3.14980     -1.54587     10.38143        -0.001925     -0.000360     -0.001946
      3.70971      3.06190      9.46301         0.001885     -0.000852     -0.002995
      1.34331      3.61167      3.19359         0.000437     -0.000306      0.000518
      3.77249      2.42846      4.05750         0.002836     -0.001448      0.006211
      2.91949      5.14313      4.87081         0.002892      0.002261      0.004635
      3.81914     -1.90537      7.60318        -0.000606     -0.000432     -0.001917
      0.27390      3.89520      5.91179        -0.000922      0.002933     -0.001161
      3.58071      4.84161      2.21960        -0.001741     -0.003263      0.005184
      0.48584      1.72325      7.60053        -0.002836      0.001448     -0.006211
      0.49784     -2.88630     11.19548         0.011089      0.013659      0.002419
      3.98443      0.25651      5.74623         0.000922     -0.002933      0.001161
      3.76049      7.03801      0.46254        -0.011089     -0.013659     -0.002419
      1.38988      4.28270      8.57731        -0.000725     -0.000530      0.003183
      0.83540      3.00027      0.45850         0.003831     -0.011360     -0.019362
      2.91502      0.54003      8.46444        -0.000437      0.000306     -0.000518
      1.21885      1.47325      4.92754         0.002484     -0.001859     -0.002651
      0.43919      6.05708      4.05484         0.000606      0.000432      0.001917
      1.33884     -0.99142      6.78721        -0.002892     -0.002261     -0.004635
      3.42293      1.15144     11.19953        -0.003831      0.011360      0.019362
      2.86845     -0.13099      3.08071         0.000725      0.000530     -0.003183
      3.11858      2.07836      1.35207        -0.002325      0.001790      0.005517
      3.03948      2.67846      6.73049        -0.002484      0.001859      0.002651
      2.10141      2.39750      8.49921         0.003930      0.001908      0.001764
     -0.27536     -1.63311      5.82801         0.000000     -0.000000     -0.000000
      2.15692      1.75420      3.15882        -0.003930     -0.001908     -0.001764
      2.21096     -1.27119      8.55422         0.004176      0.001763      0.009023
     -0.39181      2.07597      5.82795         0.000000     -0.000000     -0.000000
      2.04737      5.42290      3.10380        -0.004176     -0.001763     -0.009023
      4.72582      1.56096      0.47538        -0.003732      0.001205      0.022291
     -0.46749      2.59074     11.18265         0.003732     -0.001205     -0.022291
 -----------------------------------------------------------------------------------
    total drift:                                0.000000      0.000000     -0.000000
